# Phonons of F1-1 in DFT: K16CaPb11Br32O4

Calculated with VASP (r²SCAN+rVV10) and phonopy.

## The displacements

| Run | Atom | Displacement (Å) | Energy above the undisplaced cell (meV) | Restoring force over displacement (eV/Å²) | Electronic steps |
| --- | --- | --- | --- | --- | --- |
| 1 | O 1 | 0.0200 −0.0000 0.0000 | 1.46 | 6.943 | 12 |
| 2 | O 1 | −0.0086 0.0181 0.0000 | 1.35 | 7.438 | 12 |
| 3 | O 1 | −0.0038 −0.0056 0.0188 | 1.73 | 8.218 | 12 |
| 4 | O 2 | 0.0200 −0.0000 0.0000 | 1.31 | 7.359 | 12 |
| 5 | O 2 | −0.0086 0.0181 0.0000 | 2.37 | 12.855 | 12 |
| 6 | O 2 | −0.0038 −0.0056 0.0188 | 2.57 | 13.563 | 12 |
| 7 | O 3 | 0.0200 −0.0000 0.0000 | 1.45 | 6.781 | 13 |
| 8 | O 3 | −0.0086 0.0181 0.0000 | 1.72 | 9.671 | 12 |
| 9 | O 3 | −0.0038 −0.0056 0.0188 | 1.95 | 7.590 | 13 |
| 10 | O 4 | 0.0200 −0.0000 0.0000 | 1.34 | 7.270 | 12 |
| 11 | O 4 | −0.0086 0.0181 0.0000 | 2.55 | 13.072 | 12 |
| 12 | O 4 | −0.0038 −0.0056 0.0188 | 3.04 | 14.392 | 12 |
| 13 | K 5 | 0.0200 −0.0000 0.0000 | 0.30 | 1.719 | 12 |
| 14 | K 5 | −0.0086 0.0181 0.0000 | 0.40 | 1.741 | 12 |
| 15 | K 5 | −0.0038 −0.0056 0.0188 | 0.28 | 1.251 | 13 |
| 16 | K 6 | 0.0200 −0.0000 0.0000 | 0.55 | 2.632 | 12 |
| 17 | K 6 | −0.0086 0.0181 0.0000 | 0.37 | 2.319 | 12 |
| 18 | K 6 | −0.0038 −0.0056 0.0188 | 0.08 | 1.155 | 12 |
| 19 | K 7 | 0.0200 −0.0000 0.0000 | 0.66 | 2.031 | 12 |
| 20 | K 7 | −0.0086 0.0181 0.0000 | 0.36 | 2.651 | 13 |
| 21 | K 7 | −0.0038 −0.0056 0.0188 | 0.19 | 1.783 | 12 |
| 22 | K 8 | 0.0200 −0.0000 0.0000 | 0.26 | 1.693 | 12 |
| 23 | K 8 | −0.0086 0.0181 0.0000 | 0.22 | 1.687 | 13 |
| 24 | K 8 | −0.0038 −0.0056 0.0188 | 0.87 | 1.618 | 12 |
| 25 | K 9 | 0.0200 −0.0000 0.0000 | 0.35 | 1.535 | 12 |
| 26 | K 9 | −0.0086 0.0181 0.0000 | 0.27 | 1.497 | 12 |
| 27 | K 9 | −0.0038 −0.0056 0.0188 | 0.30 | 1.641 | 12 |
| 28 | K 10 | 0.0200 −0.0000 0.0000 | 0.49 | 0.850 | 12 |
| 29 | K 10 | −0.0086 0.0181 0.0000 | 0.09 | 1.376 | 12 |
| 30 | K 10 | −0.0038 −0.0056 0.0188 | 0.21 | 2.053 | 12 |
| 31 | K 11 | 0.0200 −0.0000 0.0000 | 0.44 | 1.648 | 12 |
| 32 | K 11 | −0.0086 0.0181 0.0000 | 0.32 | 1.824 | 12 |
| 33 | K 11 | −0.0038 −0.0056 0.0188 | 0.43 | 2.084 | 13 |
| 34 | K 12 | 0.0200 −0.0000 0.0000 | 0.48 | 2.022 | 13 |
| 35 | K 12 | −0.0086 0.0181 0.0000 | 0.83 | 1.527 | 12 |
| 36 | K 12 | −0.0038 −0.0056 0.0188 | −0.06 | 1.460 | 12 |
| 37 | K 13 | 0.0200 −0.0000 0.0000 | 0.30 | 1.543 | 12 |
| 38 | K 13 | −0.0086 0.0181 0.0000 | 0.37 | 1.671 | 13 |
| 39 | K 13 | −0.0038 −0.0056 0.0188 | 0.26 | 1.232 | 12 |
| 40 | K 14 | 0.0200 −0.0000 0.0000 | 0.36 | 1.703 | 13 |
| 41 | K 14 | −0.0086 0.0181 0.0000 | 0.26 | 1.415 | 12 |
| 42 | K 14 | −0.0038 −0.0056 0.0188 | 0.29 | 2.288 | 12 |
| 43 | K 15 | 0.0200 −0.0000 0.0000 | 0.59 | 2.719 | 12 |
| 44 | K 15 | −0.0086 0.0181 0.0000 | 0.39 | 2.087 | 13 |
| 45 | K 15 | −0.0038 −0.0056 0.0188 | 0.22 | 1.417 | 12 |
| 46 | K 16 | 0.0200 −0.0000 0.0000 | 0.66 | 2.173 | 13 |
| 47 | K 16 | −0.0086 0.0181 0.0000 | 0.44 | 2.779 | 12 |
| 48 | K 16 | −0.0038 −0.0056 0.0188 | 0.01 | 1.810 | 13 |
| 49 | K 17 | 0.0200 −0.0000 0.0000 | 0.34 | 1.772 | 13 |
| 50 | K 17 | −0.0086 0.0181 0.0000 | 0.24 | 1.816 | 12 |
| 51 | K 17 | −0.0038 −0.0056 0.0188 | 0.73 | 1.482 | 12 |
| 52 | K 18 | 0.0200 −0.0000 0.0000 | 0.41 | 1.807 | 12 |
| 53 | K 18 | −0.0086 0.0181 0.0000 | 0.31 | 1.848 | 13 |
| 54 | K 18 | −0.0038 −0.0056 0.0188 | 0.37 | 2.011 | 12 |
| 55 | K 19 | 0.0200 −0.0000 0.0000 | 0.33 | 0.913 | 12 |
| 56 | K 19 | −0.0086 0.0181 0.0000 | 0.33 | 1.430 | 12 |
| 57 | K 19 | −0.0038 −0.0056 0.0188 | 0.37 | 1.734 | 13 |
| 58 | K 20 | 0.0200 −0.0000 0.0000 | 0.41 | 1.828 | 13 |
| 59 | K 20 | −0.0086 0.0181 0.0000 | 0.82 | 1.581 | 13 |
| 60 | K 20 | −0.0038 −0.0056 0.0188 | 0.02 | 1.475 | 12 |
| 61 | Ca 21 | 0.0200 −0.0000 0.0000 | 0.94 | 5.804 | 12 |
| 62 | Ca 21 | −0.0086 0.0181 0.0000 | 1.01 | 4.976 | 12 |
| 63 | Ca 21 | −0.0038 −0.0056 0.0188 | 1.08 | 5.397 | 13 |
| 64 | Br 22 | 0.0200 −0.0000 0.0000 | 0.34 | 1.957 | 12 |
| 65 | Br 22 | −0.0086 0.0181 0.0000 | 0.44 | 2.278 | 12 |
| 66 | Br 22 | −0.0038 −0.0056 0.0188 | 0.94 | 3.041 | 12 |
| 67 | Br 23 | 0.0200 −0.0000 0.0000 | 0.57 | 2.045 | 12 |
| 68 | Br 23 | −0.0086 0.0181 0.0000 | 0.20 | 2.080 | 12 |
| 69 | Br 23 | −0.0038 −0.0056 0.0188 | 0.27 | 2.289 | 12 |
| 70 | Br 24 | 0.0200 −0.0000 0.0000 | 0.47 | 2.558 | 12 |
| 71 | Br 24 | −0.0086 0.0181 0.0000 | 0.35 | 2.022 | 12 |
| 72 | Br 24 | −0.0038 −0.0056 0.0188 | 1.03 | 3.467 | 12 |
| 73 | Br 25 | 0.0200 −0.0000 0.0000 | −0.02 | 0.992 | 12 |
| 74 | Br 25 | −0.0086 0.0181 0.0000 | 0.68 | 2.212 | 12 |
| 75 | Br 25 | −0.0038 −0.0056 0.0188 | 0.53 | 1.431 | 12 |
| 76 | Br 26 | 0.0200 −0.0000 0.0000 | 0.47 | 2.715 | 12 |
| 77 | Br 26 | −0.0086 0.0181 0.0000 | 0.88 | 2.805 | 12 |
| 78 | Br 26 | −0.0038 −0.0056 0.0188 | 0.79 | 2.507 | 12 |
| 79 | Br 27 | 0.0200 −0.0000 0.0000 | 0.49 | 2.820 | 12 |
| 80 | Br 27 | −0.0086 0.0181 0.0000 | 0.54 | 2.135 | 12 |
| 81 | Br 27 | −0.0038 −0.0056 0.0188 | 0.60 | 2.669 | 12 |
| 82 | Br 28 | 0.0200 −0.0000 0.0000 | 0.46 | 2.393 | 12 |
| 83 | Br 28 | −0.0086 0.0181 0.0000 | 0.39 | 1.414 | 13 |
| 84 | Br 28 | −0.0038 −0.0056 0.0188 | 0.20 | 1.995 | 12 |
| 85 | Br 29 | 0.0200 −0.0000 0.0000 | 0.78 | 3.306 | 12 |
| 86 | Br 29 | −0.0086 0.0181 0.0000 | 0.37 | 2.924 | 12 |
| 87 | Br 29 | −0.0038 −0.0056 0.0188 | 0.48 | 2.637 | 12 |
| 88 | Br 30 | 0.0200 −0.0000 0.0000 | 0.05 | 2.108 | 12 |
| 89 | Br 30 | −0.0086 0.0181 0.0000 | 0.54 | 2.672 | 13 |
| 90 | Br 30 | −0.0038 −0.0056 0.0188 | 0.51 | 1.727 | 13 |
| 91 | Br 31 | 0.0200 −0.0000 0.0000 | 0.34 | 1.819 | 13 |
| 92 | Br 31 | −0.0086 0.0181 0.0000 | 0.28 | 1.101 | 12 |
| 93 | Br 31 | −0.0038 −0.0056 0.0188 | 0.54 | 2.813 | 12 |
| 94 | Br 32 | 0.0200 −0.0000 0.0000 | 0.45 | 3.081 | 12 |
| 95 | Br 32 | −0.0086 0.0181 0.0000 | 0.35 | 1.959 | 12 |
| 96 | Br 32 | −0.0038 −0.0056 0.0188 | 0.28 | 1.718 | 12 |
| 97 | Br 33 | 0.0200 −0.0000 0.0000 | 0.65 | 2.723 | 12 |
| 98 | Br 33 | −0.0086 0.0181 0.0000 | 0.49 | 2.841 | 12 |
| 99 | Br 33 | −0.0038 −0.0056 0.0188 | 0.31 | 2.479 | 12 |
| 100 | Br 34 | 0.0200 −0.0000 0.0000 | 0.56 | 2.161 | 12 |
| 101 | Br 34 | −0.0086 0.0181 0.0000 | 0.44 | 2.091 | 13 |
| 102 | Br 34 | −0.0038 −0.0056 0.0188 | 0.14 | 1.388 | 12 |
| 103 | Br 35 | 0.0200 −0.0000 0.0000 | 0.53 | 2.371 | 12 |
| 104 | Br 35 | −0.0086 0.0181 0.0000 | 0.60 | 2.346 | 12 |
| 105 | Br 35 | −0.0038 −0.0056 0.0188 | 0.03 | 1.330 | 12 |
| 106 | Br 36 | 0.0200 −0.0000 0.0000 | 0.53 | 3.404 | 12 |
| 107 | Br 36 | −0.0086 0.0181 0.0000 | 0.48 | 2.441 | 12 |
| 108 | Br 36 | −0.0038 −0.0056 0.0188 | 0.72 | 2.382 | 12 |
| 109 | Br 37 | 0.0200 −0.0000 0.0000 | 0.52 | 2.389 | 13 |
| 110 | Br 37 | −0.0086 0.0181 0.0000 | 0.44 | 2.207 | 12 |
| 111 | Br 37 | −0.0038 −0.0056 0.0188 | 0.28 | 1.238 | 12 |
| 112 | Br 38 | 0.0200 −0.0000 0.0000 | 0.23 | 2.044 | 12 |
| 113 | Br 38 | −0.0086 0.0181 0.0000 | 0.52 | 2.189 | 13 |
| 114 | Br 38 | −0.0038 −0.0056 0.0188 | 0.95 | 3.172 | 12 |
| 115 | Br 39 | 0.0200 −0.0000 0.0000 | 0.45 | 1.856 | 12 |
| 116 | Br 39 | −0.0086 0.0181 0.0000 | 0.52 | 2.074 | 12 |
| 117 | Br 39 | −0.0038 −0.0056 0.0188 | 0.28 | 2.568 | 12 |
| 118 | Br 40 | 0.0200 −0.0000 0.0000 | 0.47 | 2.426 | 12 |
| 119 | Br 40 | −0.0086 0.0181 0.0000 | 0.36 | 2.095 | 12 |
| 120 | Br 40 | −0.0038 −0.0056 0.0188 | 0.73 | 2.336 | 12 |
| 121 | Br 41 | 0.0200 −0.0000 0.0000 | 0.32 | 1.822 | 12 |
| 122 | Br 41 | −0.0086 0.0181 0.0000 | 0.29 | 2.113 | 13 |
| 123 | Br 41 | −0.0038 −0.0056 0.0188 | 0.48 | 1.597 | 12 |
| 124 | Br 42 | 0.0200 −0.0000 0.0000 | 0.12 | 1.101 | 12 |
| 125 | Br 42 | −0.0086 0.0181 0.0000 | 0.31 | 2.622 | 12 |
| 126 | Br 42 | −0.0038 −0.0056 0.0188 | 0.19 | 0.864 | 12 |
| 127 | Br 43 | 0.0200 −0.0000 0.0000 | −0.00 | 2.361 | 13 |
| 128 | Br 43 | −0.0086 0.0181 0.0000 | 1.00 | 2.962 | 12 |
| 129 | Br 43 | −0.0038 −0.0056 0.0188 | 0.51 | 2.261 | 12 |
| 130 | Br 44 | 0.0200 −0.0000 0.0000 | 0.39 | 1.754 | 13 |
| 131 | Br 44 | −0.0086 0.0181 0.0000 | 0.37 | 1.390 | 13 |
| 132 | Br 44 | −0.0038 −0.0056 0.0188 | 0.13 | 1.795 | 12 |
| 133 | Br 45 | 0.0200 −0.0000 0.0000 | 0.68 | 3.182 | 12 |
| 134 | Br 45 | −0.0086 0.0181 0.0000 | 0.49 | 2.810 | 13 |
| 135 | Br 45 | −0.0038 −0.0056 0.0188 | 0.51 | 2.979 | 12 |
| 136 | Br 46 | 0.0200 −0.0000 0.0000 | 0.54 | 2.156 | 13 |
| 137 | Br 46 | −0.0086 0.0181 0.0000 | 0.40 | 2.252 | 12 |
| 138 | Br 46 | −0.0038 −0.0056 0.0188 | 0.34 | 1.595 | 13 |
| 139 | Br 47 | 0.0200 −0.0000 0.0000 | 0.48 | 2.134 | 12 |
| 140 | Br 47 | −0.0086 0.0181 0.0000 | 0.24 | 1.099 | 13 |
| 141 | Br 47 | −0.0038 −0.0056 0.0188 | 0.65 | 3.345 | 12 |
| 142 | Br 48 | 0.0200 −0.0000 0.0000 | 0.51 | 3.062 | 12 |
| 143 | Br 48 | −0.0086 0.0181 0.0000 | 0.36 | 1.993 | 12 |
| 144 | Br 48 | −0.0038 −0.0056 0.0188 | 0.37 | 1.450 | 12 |
| 145 | Br 49 | 0.0200 −0.0000 0.0000 | 0.87 | 2.768 | 12 |
| 146 | Br 49 | −0.0086 0.0181 0.0000 | 0.05 | 1.184 | 12 |
| 147 | Br 49 | −0.0038 −0.0056 0.0188 | 0.18 | 2.814 | 12 |
| 148 | Br 50 | 0.0200 −0.0000 0.0000 | 0.49 | 2.807 | 13 |
| 149 | Br 50 | −0.0086 0.0181 0.0000 | 0.87 | 2.906 | 12 |
| 150 | Br 50 | −0.0038 −0.0056 0.0188 | 0.92 | 2.998 | 13 |
| 151 | Br 51 | 0.0200 −0.0000 0.0000 | 0.19 | 1.269 | 12 |
| 152 | Br 51 | −0.0086 0.0181 0.0000 | 0.53 | 2.717 | 12 |
| 153 | Br 51 | −0.0038 −0.0056 0.0188 | 0.66 | 1.806 | 12 |
| 154 | Br 52 | 0.0200 −0.0000 0.0000 | 0.57 | 3.702 | 13 |
| 155 | Br 52 | −0.0086 0.0181 0.0000 | 0.28 | 2.474 | 12 |
| 156 | Br 52 | −0.0038 −0.0056 0.0188 | 0.80 | 2.342 | 12 |
| 157 | Br 53 | 0.0200 −0.0000 0.0000 | 0.68 | 2.633 | 13 |
| 158 | Br 53 | −0.0086 0.0181 0.0000 | 0.56 | 2.886 | 12 |
| 159 | Br 53 | −0.0038 −0.0056 0.0188 | 0.15 | 1.327 | 12 |
| 160 | Pb 54 | 0.0200 −0.0000 0.0000 | 0.91 | 3.890 | 12 |
| 161 | Pb 54 | −0.0086 0.0181 0.0000 | 1.11 | 6.216 | 12 |
| 162 | Pb 54 | −0.0038 −0.0056 0.0188 | 1.62 | 8.877 | 12 |
| 163 | Pb 55 | 0.0200 −0.0000 0.0000 | 1.77 | 9.113 | 13 |
| 164 | Pb 55 | −0.0086 0.0181 0.0000 | 1.52 | 6.209 | 12 |
| 165 | Pb 55 | −0.0038 −0.0056 0.0188 | 1.75 | 9.443 | 13 |
| 166 | Pb 56 | 0.0200 −0.0000 0.0000 | 0.73 | 5.462 | 13 |
| 167 | Pb 56 | −0.0086 0.0181 0.0000 | 1.55 | 6.276 | 12 |
| 168 | Pb 56 | −0.0038 −0.0056 0.0188 | 1.12 | 5.507 | 12 |
| 169 | Pb 57 | 0.0200 −0.0000 0.0000 | 1.47 | 6.803 | 12 |
| 170 | Pb 57 | −0.0086 0.0181 0.0000 | 1.87 | 10.182 | 12 |
| 171 | Pb 57 | −0.0038 −0.0056 0.0188 | 0.63 | 5.359 | 12 |
| 172 | Pb 58 | 0.0200 −0.0000 0.0000 | 0.66 | 4.001 | 12 |
| 173 | Pb 58 | −0.0086 0.0181 0.0000 | 0.61 | 3.063 | 12 |
| 174 | Pb 58 | −0.0038 −0.0056 0.0188 | 0.97 | 4.548 | 12 |
| 175 | Pb 59 | 0.0200 −0.0000 0.0000 | 1.20 | 5.142 | 14 |
| 176 | Pb 59 | −0.0086 0.0181 0.0000 | 0.46 | 3.855 | 14 |
| 177 | Pb 59 | −0.0038 −0.0056 0.0188 | 1.25 | 5.481 | 12 |
| 178 | Pb 60 | 0.0200 −0.0000 0.0000 | 1.14 | 4.018 | 12 |
| 179 | Pb 60 | −0.0086 0.0181 0.0000 | 1.18 | 6.423 | 12 |
| 180 | Pb 60 | −0.0038 −0.0056 0.0188 | 1.62 | 8.840 | 12 |
| 181 | Pb 61 | 0.0200 −0.0000 0.0000 | 2.17 | 10.007 | 12 |
| 182 | Pb 61 | −0.0086 0.0181 0.0000 | 1.68 | 8.211 | 13 |
| 183 | Pb 61 | −0.0038 −0.0056 0.0188 | 1.84 | 8.797 | 13 |
| 184 | Pb 62 | 0.0200 −0.0000 0.0000 | 1.66 | 7.359 | 12 |
| 185 | Pb 62 | −0.0086 0.0181 0.0000 | 1.82 | 10.004 | 13 |
| 186 | Pb 62 | −0.0038 −0.0056 0.0188 | 0.77 | 6.100 | 13 |
| 187 | Pb 63 | 0.0200 −0.0000 0.0000 | 0.82 | 4.473 | 14 |
| 188 | Pb 63 | −0.0086 0.0181 0.0000 | 0.76 | 3.535 | 13 |
| 189 | Pb 63 | −0.0038 −0.0056 0.0188 | 1.01 | 5.003 | 12 |
| 190 | Pb 64 | 0.0200 −0.0000 0.0000 | 0.28 | 3.082 | 12 |
| 191 | Pb 64 | −0.0086 0.0181 0.0000 | 1.04 | 3.901 | 12 |
| 192 | Pb 64 | −0.0038 −0.0056 0.0188 | 0.65 | 3.837 | 13 |
| 193 | O 1 | −0.0200 0.0000 −0.0000 | 1.32 | 6.975 | 12 |
| 194 | O 1 | 0.0086 −0.0181 −0.0000 | 1.69 | 7.736 | 13 |
| 195 | O 1 | 0.0038 0.0056 −0.0188 | 1.52 | 8.027 | 12 |
| 196 | O 2 | −0.0200 0.0000 −0.0000 | 1.60 | 7.226 | 12 |
| 197 | O 2 | 0.0086 −0.0181 −0.0000 | 2.63 | 12.199 | 12 |
| 198 | O 2 | 0.0038 0.0056 −0.0188 | 2.85 | 13.589 | 12 |
| 199 | O 3 | −0.0200 0.0000 −0.0000 | 1.26 | 6.812 | 12 |
| 200 | O 3 | 0.0086 −0.0181 −0.0000 | 2.23 | 10.080 | 12 |
| 201 | O 3 | 0.0038 0.0056 −0.0188 | 1.02 | 7.253 | 12 |
| 202 | O 4 | −0.0200 0.0000 −0.0000 | 1.55 | 7.180 | 13 |
| 203 | O 4 | 0.0086 −0.0181 −0.0000 | 2.55 | 12.458 | 13 |
| 204 | O 4 | 0.0038 0.0056 −0.0188 | 2.72 | 14.448 | 12 |
| 205 | K 5 | −0.0200 0.0000 −0.0000 | 0.39 | 1.741 | 12 |
| 206 | K 5 | 0.0086 −0.0181 −0.0000 | 0.29 | 1.710 | 13 |
| 207 | K 5 | 0.0038 0.0056 −0.0188 | 0.22 | 1.251 | 12 |
| 208 | K 6 | −0.0200 0.0000 −0.0000 | 0.50 | 2.611 | 12 |
| 209 | K 6 | 0.0086 −0.0181 −0.0000 | 0.56 | 2.307 | 13 |
| 210 | K 6 | 0.0038 0.0056 −0.0188 | 0.38 | 1.160 | 12 |
| 211 | K 7 | −0.0200 0.0000 −0.0000 | 0.15 | 2.034 | 12 |
| 212 | K 7 | 0.0086 −0.0181 −0.0000 | 0.71 | 2.703 | 13 |
| 213 | K 7 | 0.0038 0.0056 −0.0188 | 0.52 | 1.768 | 12 |
| 214 | K 8 | −0.0200 0.0000 −0.0000 | 0.41 | 1.649 | 13 |
| 215 | K 8 | 0.0086 −0.0181 −0.0000 | 0.46 | 1.733 | 12 |
| 216 | K 8 | 0.0038 0.0056 −0.0188 | −0.22 | 1.659 | 13 |
| 217 | K 9 | −0.0200 0.0000 −0.0000 | 0.27 | 1.560 | 12 |
| 218 | K 9 | 0.0086 −0.0181 −0.0000 | 0.31 | 1.467 | 12 |
| 219 | K 9 | 0.0038 0.0056 −0.0188 | 0.35 | 1.629 | 13 |
| 220 | K 10 | −0.0200 0.0000 −0.0000 | −0.15 | 0.848 | 12 |
| 221 | K 10 | 0.0086 −0.0181 −0.0000 | 0.46 | 1.380 | 12 |
| 222 | K 10 | 0.0038 0.0056 −0.0188 | 0.61 | 2.059 | 12 |
| 223 | K 11 | −0.0200 0.0000 −0.0000 | 0.23 | 1.669 | 12 |
| 224 | K 11 | 0.0086 −0.0181 −0.0000 | 0.40 | 1.784 | 13 |
| 225 | K 11 | 0.0038 0.0056 −0.0188 | 0.41 | 2.131 | 13 |
| 226 | K 12 | −0.0200 0.0000 −0.0000 | 0.33 | 1.996 | 12 |
| 227 | K 12 | 0.0086 −0.0181 −0.0000 | −0.21 | 1.556 | 12 |
| 228 | K 12 | 0.0038 0.0056 −0.0188 | 0.64 | 1.462 | 12 |
| 229 | K 13 | −0.0200 0.0000 −0.0000 | 0.33 | 1.572 | 12 |
| 230 | K 13 | 0.0086 −0.0181 −0.0000 | 0.29 | 1.647 | 12 |
| 231 | K 13 | 0.0038 0.0056 −0.0188 | 0.23 | 1.238 | 13 |
| 232 | K 14 | −0.0200 0.0000 −0.0000 | 0.32 | 1.689 | 12 |
| 233 | K 14 | 0.0086 −0.0181 −0.0000 | 0.30 | 1.411 | 13 |
| 234 | K 14 | 0.0038 0.0056 −0.0188 | 0.62 | 2.287 | 13 |
| 235 | K 15 | −0.0200 0.0000 −0.0000 | 0.50 | 2.721 | 13 |
| 236 | K 15 | 0.0086 −0.0181 −0.0000 | 0.45 | 2.107 | 12 |
| 237 | K 15 | 0.0038 0.0056 −0.0188 | 0.35 | 1.424 | 12 |
| 238 | K 16 | −0.0200 0.0000 −0.0000 | 0.22 | 2.184 | 12 |
| 239 | K 16 | 0.0086 −0.0181 −0.0000 | 0.68 | 2.808 | 12 |
| 240 | K 16 | 0.0038 0.0056 −0.0188 | 0.71 | 1.771 | 13 |
| 241 | K 17 | −0.0200 0.0000 −0.0000 | 0.34 | 1.692 | 13 |
| 242 | K 17 | 0.0086 −0.0181 −0.0000 | 0.49 | 1.892 | 13 |
| 243 | K 17 | 0.0038 0.0056 −0.0188 | −0.13 | 1.506 | 12 |
| 244 | K 18 | −0.0200 0.0000 −0.0000 | 0.31 | 1.835 | 12 |
| 245 | K 18 | 0.0086 −0.0181 −0.0000 | 0.42 | 1.793 | 12 |
| 246 | K 18 | 0.0038 0.0056 −0.0188 | 0.43 | 2.015 | 12 |
| 247 | K 19 | −0.0200 0.0000 −0.0000 | 0.04 | 0.945 | 12 |
| 248 | K 19 | 0.0086 −0.0181 −0.0000 | 0.24 | 1.434 | 12 |
| 249 | K 19 | 0.0038 0.0056 −0.0188 | 0.33 | 1.735 | 12 |
| 250 | K 20 | −0.0200 0.0000 −0.0000 | 0.32 | 1.807 | 12 |
| 251 | K 20 | 0.0086 −0.0181 −0.0000 | −0.19 | 1.625 | 12 |
| 252 | K 20 | 0.0038 0.0056 −0.0188 | 0.56 | 1.464 | 12 |
| 253 | Ca 21 | −0.0200 0.0000 −0.0000 | 1.39 | 5.841 | 12 |
| 254 | Ca 21 | 0.0086 −0.0181 −0.0000 | 1.00 | 5.058 | 12 |
| 255 | Ca 21 | 0.0038 0.0056 −0.0188 | 1.08 | 5.386 | 12 |
| 256 | Br 22 | −0.0200 0.0000 −0.0000 | 0.44 | 1.932 | 12 |
| 257 | Br 22 | 0.0086 −0.0181 −0.0000 | 0.48 | 2.295 | 12 |
| 258 | Br 22 | 0.0038 0.0056 −0.0188 | 0.31 | 3.201 | 12 |
| 259 | Br 23 | −0.0200 0.0000 −0.0000 | 0.25 | 2.062 | 13 |
| 260 | Br 23 | 0.0086 −0.0181 −0.0000 | 0.63 | 2.077 | 12 |
| 261 | Br 23 | 0.0038 0.0056 −0.0188 | 0.63 | 2.269 | 12 |
| 262 | Br 24 | −0.0200 0.0000 −0.0000 | 0.56 | 2.579 | 12 |
| 263 | Br 24 | 0.0086 −0.0181 −0.0000 | 0.45 | 1.979 | 12 |
| 264 | Br 24 | 0.0038 0.0056 −0.0188 | 0.35 | 3.418 | 12 |
| 265 | Br 25 | −0.0200 0.0000 −0.0000 | 0.41 | 0.943 | 12 |
| 266 | Br 25 | 0.0086 −0.0181 −0.0000 | 0.20 | 2.192 | 13 |
| 267 | Br 25 | 0.0038 0.0056 −0.0188 | 0.03 | 1.422 | 12 |
| 268 | Br 26 | −0.0200 0.0000 −0.0000 | 0.62 | 2.752 | 12 |
| 269 | Br 26 | 0.0086 −0.0181 −0.0000 | 0.24 | 2.792 | 12 |
| 270 | Br 26 | 0.0038 0.0056 −0.0188 | 0.20 | 2.449 | 13 |
| 271 | Br 27 | −0.0200 0.0000 −0.0000 | 0.62 | 2.724 | 13 |
| 272 | Br 27 | 0.0086 −0.0181 −0.0000 | 0.32 | 2.138 | 12 |
| 273 | Br 27 | 0.0038 0.0056 −0.0188 | 0.47 | 2.662 | 12 |
| 274 | Br 28 | −0.0200 0.0000 −0.0000 | 0.48 | 2.270 | 12 |
| 275 | Br 28 | 0.0086 −0.0181 −0.0000 | 0.18 | 1.435 | 12 |
| 276 | Br 28 | 0.0038 0.0056 −0.0188 | 0.59 | 1.953 | 12 |
| 277 | Br 29 | −0.0200 0.0000 −0.0000 | 0.53 | 3.261 | 12 |
| 278 | Br 29 | 0.0086 −0.0181 −0.0000 | 0.78 | 2.830 | 13 |
| 279 | Br 29 | 0.0038 0.0056 −0.0188 | 0.58 | 2.695 | 12 |
| 280 | Br 30 | −0.0200 0.0000 −0.0000 | 0.78 | 2.030 | 12 |
| 281 | Br 30 | 0.0086 −0.0181 −0.0000 | 0.54 | 2.763 | 13 |
| 282 | Br 30 | 0.0038 0.0056 −0.0188 | 0.20 | 1.812 | 12 |
| 283 | Br 31 | −0.0200 0.0000 −0.0000 | 0.39 | 1.813 | 12 |
| 284 | Br 31 | 0.0086 −0.0181 −0.0000 | 0.16 | 1.112 | 13 |
| 285 | Br 31 | 0.0038 0.0056 −0.0188 | 0.58 | 2.805 | 12 |
| 286 | Br 32 | −0.0200 0.0000 −0.0000 | 0.81 | 3.224 | 12 |
| 287 | Br 32 | 0.0086 −0.0181 −0.0000 | 0.44 | 1.985 | 12 |
| 288 | Br 32 | 0.0038 0.0056 −0.0188 | 0.41 | 1.684 | 12 |
| 289 | Br 33 | −0.0200 0.0000 −0.0000 | 0.44 | 2.730 | 12 |
| 290 | Br 33 | 0.0086 −0.0181 −0.0000 | 0.61 | 2.664 | 12 |
| 291 | Br 33 | 0.0038 0.0056 −0.0188 | 0.67 | 2.464 | 12 |
| 292 | Br 34 | −0.0200 0.0000 −0.0000 | 0.31 | 2.157 | 12 |
| 293 | Br 34 | 0.0086 −0.0181 −0.0000 | 0.40 | 2.124 | 12 |
| 294 | Br 34 | 0.0038 0.0056 −0.0188 | 0.41 | 1.341 | 12 |
| 295 | Br 35 | −0.0200 0.0000 −0.0000 | 0.41 | 2.343 | 13 |
| 296 | Br 35 | 0.0086 −0.0181 −0.0000 | 0.35 | 2.380 | 13 |
| 297 | Br 35 | 0.0038 0.0056 −0.0188 | 0.52 | 1.416 | 12 |
| 298 | Br 36 | −0.0200 0.0000 −0.0000 | 0.81 | 3.312 | 12 |
| 299 | Br 36 | 0.0086 −0.0181 −0.0000 | 0.50 | 2.429 | 12 |
| 300 | Br 36 | 0.0038 0.0056 −0.0188 | 0.25 | 2.465 | 13 |
| 301 | Br 37 | −0.0200 0.0000 −0.0000 | 0.44 | 2.428 | 12 |
| 302 | Br 37 | 0.0086 −0.0181 −0.0000 | 0.44 | 2.178 | 13 |
| 303 | Br 37 | 0.0038 0.0056 −0.0188 | 0.22 | 1.279 | 13 |
| 304 | Br 38 | −0.0200 0.0000 −0.0000 | 0.59 | 2.039 | 12 |
| 305 | Br 38 | 0.0086 −0.0181 −0.0000 | 0.36 | 2.209 | 12 |
| 306 | Br 38 | 0.0038 0.0056 −0.0188 | 0.36 | 3.305 | 12 |
| 307 | Br 39 | −0.0200 0.0000 −0.0000 | 0.30 | 1.902 | 13 |
| 308 | Br 39 | 0.0086 −0.0181 −0.0000 | 0.30 | 2.027 | 12 |
| 309 | Br 39 | 0.0038 0.0056 −0.0188 | 0.74 | 2.494 | 12 |
| 310 | Br 40 | −0.0200 0.0000 −0.0000 | 0.50 | 2.446 | 12 |
| 311 | Br 40 | 0.0086 −0.0181 −0.0000 | 0.46 | 2.038 | 12 |
| 312 | Br 40 | 0.0038 0.0056 −0.0188 | 0.22 | 2.392 | 13 |
| 313 | Br 41 | −0.0200 0.0000 −0.0000 | 0.43 | 1.894 | 13 |
| 314 | Br 41 | 0.0086 −0.0181 −0.0000 | 0.54 | 2.046 | 12 |
| 315 | Br 41 | 0.0038 0.0056 −0.0188 | 0.17 | 1.656 | 12 |
| 316 | Br 42 | −0.0200 0.0000 −0.0000 | 0.33 | 1.128 | 12 |
| 317 | Br 42 | 0.0086 −0.0181 −0.0000 | 0.70 | 2.460 | 13 |
| 318 | Br 42 | 0.0038 0.0056 −0.0188 | 0.15 | 0.891 | 12 |
| 319 | Br 43 | −0.0200 0.0000 −0.0000 | 0.94 | 2.317 | 12 |
| 320 | Br 43 | 0.0086 −0.0181 −0.0000 | 0.20 | 3.037 | 12 |
| 321 | Br 43 | 0.0038 0.0056 −0.0188 | 0.41 | 2.335 | 12 |
| 322 | Br 44 | −0.0200 0.0000 −0.0000 | 0.31 | 1.709 | 12 |
| 323 | Br 44 | 0.0086 −0.0181 −0.0000 | 0.19 | 1.419 | 13 |
| 324 | Br 44 | 0.0038 0.0056 −0.0188 | 0.57 | 1.729 | 12 |
| 325 | Br 45 | −0.0200 0.0000 −0.0000 | 0.58 | 3.151 | 12 |
| 326 | Br 45 | 0.0086 −0.0181 −0.0000 | 0.63 | 2.749 | 12 |
| 327 | Br 45 | 0.0038 0.0056 −0.0188 | 0.68 | 2.949 | 12 |
| 328 | Br 46 | −0.0200 0.0000 −0.0000 | 0.30 | 2.074 | 12 |
| 329 | Br 46 | 0.0086 −0.0181 −0.0000 | 0.51 | 2.332 | 12 |
| 330 | Br 46 | 0.0038 0.0056 −0.0188 | 0.29 | 1.560 | 12 |
| 331 | Br 47 | −0.0200 0.0000 −0.0000 | 0.38 | 2.147 | 12 |
| 332 | Br 47 | 0.0086 −0.0181 −0.0000 | 0.20 | 1.113 | 12 |
| 333 | Br 47 | 0.0038 0.0056 −0.0188 | 0.67 | 3.255 | 13 |
| 334 | Br 48 | −0.0200 0.0000 −0.0000 | 0.74 | 3.177 | 13 |
| 335 | Br 48 | 0.0086 −0.0181 −0.0000 | 0.44 | 2.012 | 12 |
| 336 | Br 48 | 0.0038 0.0056 −0.0188 | 0.21 | 1.425 | 13 |
| 337 | Br 49 | −0.0200 0.0000 −0.0000 | 0.24 | 2.812 | 12 |
| 338 | Br 49 | 0.0086 −0.0181 −0.0000 | 0.42 | 1.152 | 12 |
| 339 | Br 49 | 0.0038 0.0056 −0.0188 | 0.93 | 2.728 | 12 |
| 340 | Br 50 | −0.0200 0.0000 −0.0000 | 0.65 | 2.853 | 12 |
| 341 | Br 50 | 0.0086 −0.0181 −0.0000 | 0.29 | 2.864 | 12 |
| 342 | Br 50 | 0.0038 0.0056 −0.0188 | 0.26 | 2.911 | 12 |
| 343 | Br 51 | −0.0200 0.0000 −0.0000 | 0.31 | 1.216 | 12 |
| 344 | Br 51 | 0.0086 −0.0181 −0.0000 | 0.54 | 2.664 | 12 |
| 345 | Br 51 | 0.0038 0.0056 −0.0188 | 0.07 | 1.837 | 12 |
| 346 | Br 52 | −0.0200 0.0000 −0.0000 | 0.90 | 3.641 | 12 |
| 347 | Br 52 | 0.0086 −0.0181 −0.0000 | 0.70 | 2.441 | 12 |
| 348 | Br 52 | 0.0038 0.0056 −0.0188 | 0.16 | 2.380 | 13 |
| 349 | Br 53 | −0.0200 0.0000 −0.0000 | 0.39 | 2.724 | 12 |
| 350 | Br 53 | 0.0086 −0.0181 −0.0000 | 0.58 | 2.835 | 13 |
| 351 | Br 53 | 0.0038 0.0056 −0.0188 | 0.39 | 1.374 | 12 |
| 352 | Pb 54 | −0.0200 0.0000 −0.0000 | 0.63 | 3.808 | 12 |
| 353 | Pb 54 | 0.0086 −0.0181 −0.0000 | 1.35 | 6.094 | 12 |
| 354 | Pb 54 | 0.0038 0.0056 −0.0188 | 2.03 | 9.340 | 13 |
| 355 | Pb 55 | −0.0200 0.0000 −0.0000 | 1.93 | 9.377 | 12 |
| 356 | Pb 55 | 0.0086 −0.0181 −0.0000 | 0.89 | 5.805 | 13 |
| 357 | Pb 55 | 0.0038 0.0056 −0.0188 | 1.92 | 8.902 | 13 |
| 358 | Pb 56 | −0.0200 0.0000 −0.0000 | 1.46 | 5.517 | 12 |
| 359 | Pb 56 | 0.0086 −0.0181 −0.0000 | 0.98 | 6.359 | 13 |
| 360 | Pb 56 | 0.0038 0.0056 −0.0188 | 1.09 | 5.535 | 13 |
| 361 | Pb 57 | −0.0200 0.0000 −0.0000 | 1.24 | 6.733 | 12 |
| 362 | Pb 57 | 0.0086 −0.0181 −0.0000 | 2.39 | 11.106 | 12 |
| 363 | Pb 57 | 0.0038 0.0056 −0.0188 | 1.59 | 5.672 | 12 |
| 364 | Pb 58 | −0.0200 0.0000 −0.0000 | 0.92 | 3.921 | 14 |
| 365 | Pb 58 | 0.0086 −0.0181 −0.0000 | 0.63 | 3.176 | 12 |
| 366 | Pb 58 | 0.0038 0.0056 −0.0188 | 0.87 | 4.664 | 12 |
| 367 | Pb 59 | −0.0200 0.0000 −0.0000 | 0.83 | 5.040 | 12 |
| 368 | Pb 59 | 0.0086 −0.0181 −0.0000 | 1.09 | 3.958 | 12 |
| 369 | Pb 59 | 0.0038 0.0056 −0.0188 | 0.92 | 5.416 | 13 |
| 370 | Pb 60 | −0.0200 0.0000 −0.0000 | 0.46 | 3.968 | 12 |
| 371 | Pb 60 | 0.0086 −0.0181 −0.0000 | 1.35 | 6.254 | 14 |
| 372 | Pb 60 | 0.0038 0.0056 −0.0188 | 2.02 | 9.343 | 13 |
| 373 | Pb 61 | −0.0200 0.0000 −0.0000 | 1.91 | 10.331 | 13 |
| 374 | Pb 61 | 0.0086 −0.0181 −0.0000 | 1.50 | 7.663 | 12 |
| 375 | Pb 61 | 0.0038 0.0056 −0.0188 | 1.58 | 8.298 | 12 |
| 376 | Pb 62 | −0.0200 0.0000 −0.0000 | 1.27 | 7.269 | 12 |
| 377 | Pb 62 | 0.0086 −0.0181 −0.0000 | 2.34 | 10.819 | 12 |
| 378 | Pb 62 | 0.0038 0.0056 −0.0188 | 1.71 | 6.363 | 12 |
| 379 | Pb 63 | −0.0200 0.0000 −0.0000 | 0.96 | 4.422 | 12 |
| 380 | Pb 63 | 0.0086 −0.0181 −0.0000 | 0.68 | 3.633 | 12 |
| 381 | Pb 63 | 0.0038 0.0056 −0.0188 | 1.04 | 5.241 | 13 |
| 382 | Pb 64 | −0.0200 0.0000 −0.0000 | 0.97 | 3.178 | 13 |
| 383 | Pb 64 | 0.0086 −0.0181 −0.0000 | 0.53 | 3.909 | 12 |
| 384 | Pb 64 | 0.0038 0.0056 −0.0188 | 0.92 | 3.948 | 12 |

## The run that the report quotes

```
DAV:   6    -0.129702032537E+04    0.59646E-04   -0.15136E-02  1200   0.425E-01    0.227E-01
DAV:   7    -0.129701991639E+04    0.40897E-03   -0.37357E-03  1096   0.168E-01    0.153E-01
DAV:   8    -0.129701955905E+04    0.35734E-03   -0.13896E-03  1240   0.128E-01    0.510E-02
DAV:   9    -0.129701952039E+04    0.38657E-04   -0.35753E-04  1096   0.512E-02    0.339E-02
DAV:  10    -0.129701949276E+04    0.27637E-04   -0.85079E-05  1112   0.367E-02    0.163E-02
DAV:  11    -0.129701949126E+04    0.14945E-05   -0.68784E-05  1008   0.204E-02    0.122E-02
DAV:  12    -0.129701949182E+04   -0.55164E-06   -0.12218E-05   864   0.120E-02
   1 F= -.12970195E+04 E0= -.12970195E+04  d E =-.555011-115
```

```
  FREE ENERGIE OF THE ION-ELECTRON SYSTEM (eV)
  ---------------------------------------------------
  free  energy   TOTEN  =     -1297.01949182 eV

  energy  without entropy=    -1297.01949182  energy(sigma->0) =    -1297.01949182
 POSITION                                       TOTAL-FORCE (eV/Angst)
 -----------------------------------------------------------------------------------
     -0.10427      1.62871     15.61939        -0.013936      0.041865     -0.020174
      1.28454      1.78396      9.21160         0.009335      0.015268      0.007813
      1.65740      4.05485      7.67696        -0.003056      0.011316     -0.024436
      3.06557      4.30197      1.22621        -0.093323     -0.123241      0.242741
      5.06765     -1.78895      9.98144         0.000370     -0.002088     -0.000654
      4.05941      4.44592     11.93367        -0.000815      0.003921      0.009521
     -0.92453      0.57765      2.13067        -0.013167      0.001288      0.006631
      6.65966      2.77833      5.95718         0.004586      0.009006     -0.024265
      2.08465      8.97184      5.24656        -0.002077     -0.000371      0.000367
     -2.22549      8.79010      0.34640        -0.015826      0.001898      0.007615
     -3.02918     -2.04974     15.36086        -0.001446      0.001962     -0.003554
     -4.35571      2.44760     10.30985        -0.003241     -0.030106      0.010385
      6.62783      0.56909      1.79110         0.000310     -0.003552     -0.003397
     -0.15556      4.48359      5.52766        -0.001729      0.001352      0.010446
      5.74964      6.86736      3.77518        -0.001616      0.001842      0.001689
      9.13243     -1.95196     10.11597        -0.009376      0.001335      0.018591
      5.08967      0.37490     14.00920        -0.003754      0.007198     -0.019900
      0.43960      6.81901     13.42071        -0.004361      0.001555      0.001160
     -3.82846      6.38616      8.45522        -0.007464     -0.005731     -0.002624
     -2.71420      4.94446      2.12927        -0.002842     -0.026704      0.003334
      1.17710      3.44408     15.66592         0.008059     -0.003742      0.001324
      1.92976      6.33358     10.52103         0.003374      0.001809     -0.019637
     -3.31888      5.93539      5.22467        -0.007738      0.008198      0.010202
      8.92177      0.96082      4.66742         0.001357      0.004409     -0.017188
      3.67849      1.12370      0.35847         0.007866     -0.008451     -0.002339
     -0.50838      7.66623      3.21320         0.002116     -0.013955     -0.016613
     -3.78976      1.08802     15.77856         0.004501     -0.003167     -0.000434
      7.32502     -0.04998      8.07631         0.001512     -0.005244      0.007432
     -5.58973      6.90302     11.16349        -0.005785      0.008030      0.002502
     -1.48857      4.74658     15.17179         0.017155      0.010588     -0.001721
      2.92781      5.45991      4.61752         0.002490     -0.009984     -0.009008
      6.02032      3.62268      2.85755        -0.001549      0.004946      0.009439
     -0.66129     -0.99818     13.55006        -0.010849      0.001135      0.001112
      4.81870      0.31529      4.71434        -0.010842      0.004832     -0.000408
      3.11287     -2.01989     12.83448        -0.001735     -0.013074      0.003993
      0.14621      3.51344      2.48398         0.023007      0.004922     -0.012181
      5.23890      4.32516      8.43681        -0.002680     -0.000624     -0.003422
      3.68217      8.80699      2.23136         0.007966      0.000119     -0.011889
     -4.98190      3.55597     13.33671        -0.004167     -0.007649      0.009173
      7.22294     -1.27579     12.49955         0.000262      0.003297     -0.013585
      3.08255      5.56219     15.10852         0.003809      0.009180     -0.005211
      5.16915      8.38412      6.78170         0.005262      0.013292      0.003466
     -2.29626      3.41407      7.73559         0.023354     -0.011550     -0.002596
      8.79030      2.39360      0.11597        -0.001009     -0.006166      0.012401
     -3.94232      9.29801      2.99153        -0.001392      0.004097      0.006912
     -0.00805      7.28349      7.18808        -0.005663     -0.000086     -0.003241
      1.20191      2.93748     12.75943        -0.002373     -0.001684     -0.003391
      4.30030      1.29790     10.87844         0.005438      0.005151     -0.003282
      0.94315      1.24684      5.55698        -0.012879      0.004325      0.013124
     -2.11973      5.28831     11.27071         0.003715     -0.014443     -0.021310
      2.17782     -1.34797      8.47944         0.003459      0.001312     -0.017035
     -1.53126      1.00380     10.55820         0.008424      0.015808     -0.014292
      6.75801      6.67663      0.29992        -0.001920      0.003287      0.009211
      3.13966      2.79336      2.83853        -0.000362      0.078984     -0.086725
      1.18644     -0.35595     15.74398         0.093881     -0.002089     -0.104988
      2.74855      5.93378      7.63289         0.017608     -0.006472      0.006994
      1.90739      6.16871      1.44729         0.000814      0.015278      0.003150
     -2.17672      8.83385      5.21258         0.004513     -0.001366     -0.001295
     -1.52826      1.84880     13.84200        -0.001489      0.008505      0.000093
      1.46317      0.29467     10.82164        -0.016903     -0.005068      0.012171
      2.81135      2.08174      7.67106        -0.006383     -0.007250     -0.003437
      0.25201      3.73035      9.46667        -0.011056      0.006593      0.028846
     -3.74741      6.38658     13.27291         0.005575      0.001883     -0.000022
     -1.47429      0.50789      7.21454         0.014686     -0.005927      0.012416
 -----------------------------------------------------------------------------------
    total drift:                                0.000579      0.000832     -0.001909
```

## Frequencies at the wave vectors that the supercell holds, in THz
